# Charges and bonding: Sr3Sn2Mo7O28, polymorph S45

Calculated with VASP (r²SCAN+rVV10, r²SCAN and HSE06).

The nominal charges in Sr3Sn2Mo7O28 are Sr +2, Sn +4, Mo +6 and O -2.

Charges and bonding of Sr3Sn2Mo7O28 in polymorph S45
Structure: S45 (P1), 40 atoms
Method: Bader basins of the density in r²SCAN with rVV10, by critic2

Bader charges (e) and basin volumes (Å³), as each element's mean (± is the change with lighter settings and to HSE06, and at least 0.01)
Sr: +1.72 ± 0.01, nominal charge +2, volume 19.1, sites from +1.70 to +1.73
Sn: +2.66 ± 0.01, nominal charge +4, volume 9.7, sites from +2.65 to +2.67
Mo: +2.70 ± 0.06, nominal charge +6, volume 11.1, sites from +2.68 to +2.72
O: -1.05 ± 0.02, nominal charge -2, volume 18.0, sites from -1.18 to -0.92
Nominal charges are assumed with the formula, for every polymorph alike, and need not be this structure's oxidation states

Hirshfeld charges (e), as each element's mean
Sr +0.47, Sn +0.68, Mo +0.89, O -0.32

Least density on the line between neighbours (e/Å³), as a mean, with their mean distance and the ELF there
Mo–O: 1.51 at 1.77 Å, ELF 0.37
Sn–O: 0.69 at 2.04 Å, ELF 0.28
Sr–O: 0.21 at 2.55 Å, ELF 0.06

Range of the smooth density's electrostatic energy at the nuclei, among each element's sites (eV; not core levels: no exchange, correlation or one-centre terms)
Sr 0.54, Sn 0.12, Mo 0.36, O 0.96

Wall time and hardware
Rough PBE steps, only to start the orbitals (for the charges), in VASP at 600 eV, 40 atoms of S45 (P1), 10 k-points, 198 bands: 393 s on 16 CPU cores (Intel(R) Xeon(R) Processor)
r²SCAN+rVV10, self-consistent (for the charges), in VASP at 600 eV, 40 atoms of S45 (P1), 10 k-points, 198 bands: 557 s on 16 CPU cores (Intel(R) Xeon(R) Processor)
r²SCAN+rVV10, ELF of converged orbitals (for the charges), in VASP at 600 eV, 40 atoms of S45 (P1), 10 k-points, 200 bands: 18 s on 16 CPU cores (Intel(R) Xeon(R) Processor)
Rough PBE steps, only to start the orbitals (for the charges' error bars), in VASP at 500 eV, 40 atoms of S45 (P1), 4 k-points, 198 bands: 121 s on 16 CPU cores (Intel(R) Xeon(R) Processor @ 2.80GHz)
r²SCAN, self-consistent (for the charges' error bars), in VASP at 500 eV, 40 atoms of S45 (P1), 4 k-points, 198 bands: 163 s on 16 CPU cores (Intel(R) Xeon(R) Processor @ 2.80GHz)
HSE06, self-consistent from converged r²SCAN orbitals (for the charges' error bars), in VASP at 500 eV, 40 atoms of S45 (P1), 4 k-points, 188 bands: 1791 s on 16 CPU cores (Intel(R) Xeon(R) Processor @ 2.80GHz)
Bader basins in critic2, 40 atoms of S45 (P1), grid 100×100×216: 8.8 s with 16 CPU threads (Intel(R) Xeon(R) Processor)
Hirshfeld charges in critic2, 40 atoms of S45 (P1), grid 100×100×216: 17.8 s with 16 CPU threads (Intel(R) Xeon(R) Processor)
